# Thermoelectric transport: Cs3ReS3F, polymorph S8

The nominal charges in Cs3ReS3F are Cs +1, Re +4, S -2 and F -1.

Seebeck coefficient from the bands alone at 300 K, by net doping, for S8 with a gap of 2.67 eV, in μV/K (VASP, r²SCAN without spin–orbit coupling; BoltzTraP2; ± is the largest change with a tenth of the k-points left out)
| State | Carriers | 10¹⁸ per cm³ | 10¹⁹ | 10²⁰ | 10¹⁹, with the rate following the density of states |
| --- | --- | --- | --- | --- | --- |
| S8 | holes (too heavy for band transport) | +699 | +500 ± 1 | +300 | +533 |
| S8 | electrons | −532 | −336 ± 9 | −162 | −266 |

No power factor or zT
Neither is given for holes and electrons, since their scattering wasn't calculated.
